# Local structure and the atoms' vibrations: TlPd2Cl5, polymorph S17

The nominal charges in TlPd2Cl5 are Tl +1, Pd +2 and Cl -1.

Local structure and the atoms' vibrations of polymorph S17: near contacts, from the learned potential's harmonic phonons
| Pair | Contacts in the primitive cell | Mean length (Å) | Static variance (Å²) | Thermal σ² at 20 K (Å²) | At 300 K | Range of lengths (Å) | Range of σ² at 300 K |
| --- | --- | --- | --- | --- | --- | --- | --- |
| Pd–Cl | 16 | 2.297 | 0.0003 | 0.0020 | 0.0032 | 2.275 to 2.326 | 0.0029 to 0.0035 |
| Tl–Cl from 3.16 Å | 14 | 3.318 | 0.0190 | 0.0063 | 0.0433 | 3.158 to 3.532 | 0.0283 to 0.0686 |
| Tl–Cl from 3.75 Å | 6 | 3.850 | 0.0065 | 0.0099 | 0.0969 | 3.753 to 3.951 | 0.0867 to 0.1127 |
| Tl–Pd from 3.66 Å | 2 | 3.660 | 0.0000 | 0.0051 | 0.0469 | 3.660 to 3.660 | 0.0469 to 0.0469 |
| Tl–Pd from 4.11 Å | 4 | 4.116 | 0.0001 | 0.0049 | 0.0446 | 4.107 to 4.125 | 0.0425 to 0.0468 |
| Tl–Pd from 4.48 Å | 2 | 4.482 | 0.0000 | 0.0043 | 0.0375 | 4.482 to 4.482 | 0.0375 to 0.0375 |

The atoms' vibrations in S17, where β is the reduced partition function ratio for a nominal isotope one unit heavier than the element's mean mass
| Element | Kinetic energy at 300 K (meV) | Mean force constant (N/m) | 1000 ln β per mass unit at 300 K | At 600 K |
| --- | --- | --- | --- | --- |
| Cl | 42.51 | 109 | 3.96 | 1.02 |
| Pd | 41.62 | 249 | 1.02 | 0.26 |
| Tl | 38.89 | 18 | 0.02 | 0.01 |

Limits and warnings
The motion is harmonic, so the peaks are symmetric. These values have no error bar of their own.
For these phonons DFT's structure of S17 was relaxed afresh in the learned potential, which changed it by 1.0% in volume and up to 0.34 Å in an atom's place. The phonons are those of the result, which can differ from the search's structure too.
For Tl in S17 57% of the rms force isn't harmonic at 300 K, so that element's motion is rough from there.
No separate long-range electric term is added to the phonons, so the splitting of longitudinal from transverse optical modes is missing at Γ and rough near it.
The Tl–Cl shell has no clear end, as the next distance after 3.951 Å is 4.227 Å.

Wall time and hardware
The phonons, the pair distributions and the neutron spectra together, in the learned potential, for S17 (16 atoms in the cell): 13 s on one H100 and 20 CPU cores, both shared with up to five other calculations.
